# Local structure and the atoms' vibrations: Tl2GaRhF6, polymorph S6

The nominal charges in Tl2GaRhF6 are Tl +1, Ga +1, Rh +3 and F -1.

Local structure and the atoms' vibrations of polymorph S6: near contacts, from the learned potential's harmonic phonons
| Pair | Contacts in the primitive cell | Mean length (Å) | Static variance (Å²) | Thermal σ² at 20 K (Å²) | At 300 K | Range of lengths (Å) | Range of σ² at 300 K |
| --- | --- | --- | --- | --- | --- | --- | --- |
| Ga–F | 24 | 1.887 | 0.0007 | 0.0025 | 0.0035 | 1.844 to 1.946 | 0.0029 to 0.0048 |
| Rh–F | 14 | 2.108 | 0.0097 | 0.0028 | 0.0046 | 2.019 to 2.296 | 0.0029 to 0.0084 |
| Tl–F | 56 | 2.895 | 0.0380 | 0.0074 | 0.0436 | 2.524 to 3.269 | 0.0157 to 0.1299 |
| Rh–Rh | 2 | 2.511 | 0.0000 | 0.0014 | 0.0032 | 2.511 to 2.511 | 0.0032 to 0.0032 |
| Tl–Rh | 4 | 2.588 | 0.0004 | 0.0013 | 0.0033 | 2.567 to 2.608 | 0.0031 to 0.0036 |

The atoms' vibrations in S6, where β is the reduced partition function ratio for a nominal isotope one unit heavier than the element's mean mass
| Element | Kinetic energy at 300 K (meV) | Mean force constant (N/m) | 1000 ln β per mass unit at 300 K | At 600 K |
| --- | --- | --- | --- | --- |
| F | 46.37 | 123 | 14.69 | 3.86 |
| Ga | 45.06 | 370 | 3.44 | 0.90 |
| Rh | 42.40 | 308 | 1.35 | 0.35 |
| Tl | 39.11 | 55 | 0.06 | 0.02 |

Limits and warnings
The motion is harmonic, so the peaks are symmetric. These values have no error bar of their own.
In S6 54% of the rms force at 600 K isn't harmonic, so its values at that temperature and above are rough.
For Tl in S6 50% of the rms force isn't harmonic at 300 K, so that element's motion is rough from there.
No separate long-range electric term is added to the phonons, so the splitting of longitudinal from transverse optical modes is missing at Γ and rough near it.
The Tl–F shell has no clear end, as the next distance after 3.269 Å is 3.342 Å.
Neutrons are strongly absorbed by natural Rh, and that absorption is left out.

Wall time and hardware
The phonons, the pair distributions and the neutron spectra together, in the learned potential, for S6 (40 atoms in the cell): 61 s on one H100 and 20 CPU cores, both shared with up to five other calculations.
